# Phonon polaritons: Na2Cu4TeCl8, polymorph F1

The nominal charges in Na2Cu4TeCl8 are Na +1, Cu +2, Te -2 and Cl -1. F1-1 changed in the relaxation for its vibrations, so these results are of the changed structure.

Settings, polymorph F1 of Na2Cu4TeCl8
Our DFT code, 500 eV, 0 K, no spin or spin–orbit coupling; structure and forces: r²SCAN+rVV10; field response: r²SCAN
state that was run: F1-1
not calculated: line widths, free carriers

Widest hyperbolic ranges of the undamped permittivity (a weak mode's narrow break can end one,
  so the unbroken band may be wider), polymorph F1 of Na2Cu4TeCl8
cm⁻¹     µm
251–273  36.6–39.8
167–180  55.5–59.8
232–245  40.8–43.1

Surface polaritons: where the undamped ε rises through −1 at the top of its widest band under −1, from the diagonal entries only
x: 239 cm⁻¹ (of its highest band: 269)
y: 164 cm⁻¹ (of its highest band: 315)
z: 196 cm⁻¹ (of its highest band: 316)
along z, 196 cm⁻¹ is only a weak mode's break; past breaks under 2 cm⁻¹ that band ends at 200 cm⁻¹
a break under 0.5 cm⁻¹ doesn't end a band here, and crossings within 1 cm⁻¹ of a mode count only as the end of the widest
